# A shear to the peak of the stress for F1-1: NaTi3Al3Br4Cl18

Its self-consistent runs, the preliminary ones and those for corrections included. Energies and band edges depend on the cutoff and k-points, and different programs and functionals share no zero. A gap that is reported also takes in k-points off these meshes
| Program | Functional | Cutoff (eV) | Cell | Å³/atom | k-points | Energy (eV) | Band edges on its mesh (eV) | Pressure (GPa) | Largest force (eV/Å) |
| --- | --- | --- | --- | --- | --- | --- | --- | --- | --- |
| Our DFT code | r2scan+rvv10 | 500 | Na2Al6Ti6Br8Cl36 | 30.013 | 6 | −82653.13606 | 0.3072 3.1008 | 0.000 | 0.0010 |
| Our DFT code | r2scan+rvv10 | 500 | Na2Al6Ti6Br8Cl36 | 30.013 | 14 | −82653.13609 | 0.3076 3.1005 | 0.000 | 0.0010 |
| Our DFT code | r2scan+rvv10 | 500 | Na2Al6Ti6Br8Cl36 | 30.013 | 7 | −82653.13248 | 0.3030 3.0999 | −0.001 | 0.0006 |
| Our DFT code | r2scan+rvv10 | 500 | Na2Al6Ti6Br8Cl36 | 30.313 | 7 | −82653.12451 | 0.2275 3.0222 | −0.080 | 0.0012 |
| Our DFT code | r2scan+rvv10 | 500 | Na2Al6Ti6Br8Cl36 | 30.313 | 7 | −82653.12493 | 0.1999 3.0231 | −0.078 | 0.0016 |
| Our DFT code | r2scan+rvv10 | 500 | Na2Al6Ti6Br8Cl36 | 30.313 | 7 | −82653.12481 | 0.2220 3.0130 | −0.080 | 0.0017 |
| Our DFT code | r2scan+rvv10 | 500 | Na2Al6Ti6Br8Cl36 | 30.013 | 7 | −82653.12980 | 0.3041 3.1025 | −0.004 | 0.0001 |
| Our DFT code | r2scan+rvv10 | 500 | Na2Al6Ti6Br8Cl36 | 30.013 | 7 | −82653.13018 | 0.3042 3.1009 | 0.003 | 0.0021 |
| Our DFT code | r2scan+rvv10 | 500 | Na2Al6Ti6Br8Cl36 | 30.013 | 7 | −82653.07866 | 0.2902 3.0988 | 0.012 | 0.0011 |
| Our DFT code | r2scan+rvv10 | 500 | Na2Al6Ti6Br8Cl36 | 30.063 | 7 | −82653.07950 | 0.2776 3.0864 | −0.001 | 0.0005 |
| Our DFT code | r2scan+rvv10 | 500 | Na2Al6Ti6Br8Cl36 | 30.130 | 7 | −82652.91784 | 0.2419 3.0728 | 0.038 | 0.0009 |
| Our DFT code | r2scan+rvv10 | 500 | Na2Al6Ti6Br8Cl36 | 30.277 | 7 | −82652.92112 | 0.2026 3.0323 | 0.002 | 0.0007 |
| Our DFT code | r2scan+rvv10 | 500 | Na2Al6Ti6Br8Cl36 | 30.493 | 7 | −82652.69519 | 0.1275 2.9808 | 0.056 | 0.0002 |
| Our DFT code | r2scan+rvv10 | 500 | Na2Al6Ti6Br8Cl36 | 30.724 | 7 | −82652.70707 | 0.0708 2.9079 | 0.026 | 0.0012 |
| Our DFT code | r2scan+rvv10 | 500 | Na2Al6Ti6Br8Cl36 | 31.405 | 7 | −82652.70509 | −0.0695 2.7050 | −0.081 | 0.0009 |
| Our DFT code | r2scan+rvv10 | 500 | Na2Al6Ti6Br8Cl36 | 31.000 | 7 | −82652.71791 | 0.0106 2.8194 | −0.014 | 0.0007 |
| Our DFT code | r2scan+rvv10 | 500 | Na2Al6Ti6Br8Cl36 | 30.998 | 7 | −82652.71841 | 0.0128 2.8165 | −0.010 | 0.0006 |
| Our DFT code | r2scan+rvv10 | 500 | Na2Al6Ti6Br8Cl36 | 30.971 | 7 | −82652.71838 | 0.0230 2.8197 | −0.000 | 0.0004 |
| Our DFT code | r2scan+rvv10 | 500 | Na2Al6Ti6Br8Cl36 | 30.170 | 7 | −82653.01134 | 0.2402 3.0587 | −0.005 | 0.0009 |
| Our DFT code | r2scan+rvv10 | 500 | Na2Al6Ti6Br8Cl36 | 30.150 | 7 | −82653.01131 | 0.2457 3.0642 | −0.000 | 0.0009 |
| Our DFT code | r2scan+rvv10 | 500 | Na2Al6Ti6Br8Cl36 | 30.625 | 7 | −82652.81140 | 0.1104 2.9289 | −0.009 | 0.0006 |
| Our DFT code | r2scan+rvv10 | 500 | Na2Al6Ti6Br8Cl36 | 30.585 | 7 | −82652.81444 | 0.1193 2.9456 | −0.011 | 0.0009 |
| Our DFT code | r2scan+rvv10 | 500 | Na2Al6Ti6Br8Cl36 | 30.462 | 7 | −82652.81516 | 0.1460 2.9869 | 0.005 | 0.0003 |
| Our DFT code | r2scan+rvv10 | 500 | Na2Al6Ti6Br8Cl36 | 30.506 | 7 | −82652.81547 | 0.1362 2.9719 | −0.002 | 0.0006 |
| Our DFT code | r2scan+rvv10 | 500 | Na2Al6Ti6Br8Cl36 | 30.391 | 7 | −82652.86974 | 0.1695 3.0022 | −0.003 | 0.0013 |
| Our DFT code | r2scan+rvv10 | 500 | Na2Al6Ti6Br8Cl36 | 30.380 | 7 | −82652.86975 | 0.1723 3.0055 | −0.001 | 0.0016 |
| Our DFT code | r2scan+rvv10 | 500 | Na2Al6Ti6Br8Cl36 | 30.620 | 7 | −82652.76048 | 0.1027 2.9399 | 0.008 | 0.0007 |
| Our DFT code | r2scan+rvv10 | 500 | Na2Al6Ti6Br8Cl36 | 30.670 | 7 | −82652.76153 | 0.0923 2.9215 | 0.007 | 0.0006 |
| Our DFT code | r2scan+rvv10 | 500 | Na2Al6Ti6Br8Cl36 | 30.844 | 7 | −82652.76290 | 0.0580 2.8618 | −0.008 | 0.0004 |
| Our DFT code | r2scan+rvv10 | 500 | Na2Al6Ti6Br8Cl36 | 30.772 | 7 | −82652.76290 | 0.0707 2.8855 | −0.000 | 0.0008 |
